# Phonons of TaTe3 in DFT: Ta3Al5Te12N2

Calculated with VASP (r²SCAN+rVV10) and phonopy.

## The displacements

| Run | Atom | Displacement (Å) | Energy above the undisplaced cell (meV) | Restoring force over displacement (eV/Å²) | Electronic steps |
| --- | --- | --- | --- | --- | --- |
| 1 | Te 1 | 0.0139 0.0144 −0.0001 | 2.09 | 8.870 | 10 |
| 2 | Te 1 | −0.0056 0.0000 0.0192 | 1.46 | 8.946 | 10 |
| 3 | Te 7 | 0.0139 0.0144 −0.0001 | 1.63 | 7.511 | 10 |
| 4 | Te 7 | −0.0056 0.0000 0.0192 | 1.03 | 4.776 | 10 |
| 5 | Te 13 | 0.0139 0.0144 −0.0001 | 1.08 | 6.928 | 12 |
| 6 | Te 13 | −0.0056 0.0000 0.0192 | 0.25 | 6.071 | 10 |
| 7 | Te 19 | 0.0139 0.0144 −0.0001 | 1.71 | 8.148 | 10 |
| 8 | Te 19 | −0.0056 0.0000 0.0192 | 1.42 | 7.002 | 10 |
| 9 | Te 25 | 0.0139 0.0144 −0.0001 | 0.68 | 4.873 | 10 |
| 10 | Te 25 | −0.0056 0.0000 0.0192 | 2.35 | 9.523 | 10 |
| 11 | Te 31 | 0.0139 0.0144 −0.0001 | 1.00 | 5.800 | 10 |
| 12 | Te 31 | −0.0056 0.0000 0.0192 | 2.76 | 9.312 | 10 |
| 13 | Ta 37 | 0.0139 0.0144 −0.0001 | 2.74 | 12.179 | 10 |
| 14 | Ta 37 | −0.0056 0.0000 0.0192 | 2.28 | 12.998 | 10 |
| 15 | Ta 43 | 0.0139 0.0144 −0.0001 | 2.32 | 11.702 | 10 |
| 16 | Ta 43 | −0.0056 0.0000 0.0192 | 1.78 | 12.749 | 10 |
| 17 | Te 1 | −0.0139 −0.0144 0.0001 | 1.39 | 8.530 | 10 |
| 18 | Te 1 | 0.0056 0.0000 −0.0192 | 2.09 | 8.849 | 10 |
| 19 | Te 7 | −0.0139 −0.0144 0.0001 | 1.44 | 7.847 | 10 |
| 20 | Te 7 | 0.0056 0.0000 −0.0192 | 0.88 | 4.751 | 10 |
| 21 | Te 13 | −0.0139 −0.0144 0.0001 | 1.62 | 6.638 | 12 |
| 22 | Te 13 | 0.0056 0.0000 −0.0192 | 2.23 | 6.325 | 10 |
| 23 | Te 19 | −0.0139 −0.0144 0.0001 | 1.62 | 8.478 | 10 |
| 24 | Te 19 | 0.0056 0.0000 −0.0192 | 1.38 | 6.937 | 10 |
| 25 | Te 25 | −0.0139 −0.0144 0.0001 | 1.23 | 4.711 | 10 |
| 26 | Te 25 | 0.0056 0.0000 −0.0192 | 1.55 | 10.029 | 10 |
| 27 | Te 31 | −0.0139 −0.0144 0.0001 | 1.28 | 5.611 | 10 |
| 28 | Te 31 | 0.0056 0.0000 −0.0192 | 1.03 | 9.679 | 10 |
| 29 | Ta 37 | −0.0139 −0.0144 0.0001 | 2.18 | 12.324 | 10 |
| 30 | Ta 37 | 0.0056 0.0000 −0.0192 | 2.93 | 13.013 | 10 |
| 31 | Ta 43 | −0.0139 −0.0144 0.0001 | 2.37 | 11.811 | 10 |
| 32 | Ta 43 | 0.0056 0.0000 −0.0192 | 3.31 | 12.749 | 10 |

## The run that the report quotes

```
DAV:   4    -0.153361790429E+04    0.17922E+00   -0.65411E-01  6456   0.132E+00    0.163E+00
DAV:   5    -0.153362539697E+04   -0.74927E-02   -0.65039E-02  5304   0.478E-01    0.116E+00
DAV:   6    -0.153362644506E+04   -0.10481E-02   -0.18549E-02  6056   0.211E-01    0.699E-01
DAV:   7    -0.153362571579E+04    0.72927E-03   -0.28118E-03  5800   0.995E-02    0.160E-01
DAV:   8    -0.153362577482E+04   -0.59033E-04   -0.77178E-04  6176   0.428E-02    0.106E-01
DAV:   9    -0.153362577804E+04   -0.32161E-05   -0.60256E-05  5600   0.145E-02    0.741E-02
DAV:  10    -0.153362577925E+04   -0.12063E-05   -0.95892E-06  4904   0.595E-03
   1 F= -.15336258E+04 E0= -.15335966E+04  d E =-.583671E-01
```

```
  FREE ENERGIE OF THE ION-ELECTRON SYSTEM (eV)
  ---------------------------------------------------
  free  energy   TOTEN  =     -1533.62577925 eV

  energy  without entropy=    -1533.56741213  energy(sigma->0) =    -1533.59659569
 POSITION                                       TOTAL-FORCE (eV/Angst)
 -----------------------------------------------------------------------------------
      2.78952      8.34495      4.43697        -0.024637      0.000000      0.037885
      2.78952      4.63608      4.43697        -0.019495      0.000045      0.005903
      2.78952      0.92722      4.43697        -0.019495     -0.000045      0.005903
      4.73102     10.19938      6.64210        -0.004990     -0.017516      0.016093
      4.73102      6.49052      6.64210        -0.004990      0.017516      0.016093
      4.73102      2.78165      6.64210         0.019350     -0.000000     -0.005765
      6.91463      8.34495      4.23272        -0.005648     -0.000000     -0.008849
      6.91463      4.63608      4.23272        -0.009608      0.001147     -0.007260
      6.91463      0.92722      4.23272        -0.009608     -0.001147     -0.007260
      0.60591     10.19938      6.84635         0.006032     -0.003165      0.009308
      0.60591      6.49052      6.84635         0.006032      0.003165      0.009308
      0.60591      2.78165      6.84635         0.007447     -0.000000      0.005461
      9.62335     10.19938      0.81174         0.020759      0.001519      0.062764
      9.62335      6.49052      0.81174         0.020759     -0.001519      0.062764
      9.62335      2.78165      0.81174         0.020701      0.000000      0.061156
     -2.10280      8.34495     10.26734        -0.019846     -0.000000     -0.059356
     -2.10280      4.63608     10.26734        -0.019491      0.000036     -0.059644
     -2.10280      0.92722     10.26734        -0.019491     -0.000036     -0.059644
      2.78628     10.19938      1.51215        -0.009209     -0.000897      0.003206
      2.78628      6.49052      1.51215        -0.009209      0.000897      0.003206
      2.78628      2.78165      1.51215        -0.007184     -0.000000      0.001605
      4.73426      8.34495      9.56692         0.031021      0.000000      0.037564
      4.73426      4.63608      9.56692         0.006705      0.000691     -0.000475
      4.73426      0.92722      9.56692         0.006705     -0.000691     -0.000475
      1.82300     10.19938      9.43350         0.000786      0.036231      0.054633
      1.82300      6.49052      9.43350         0.000786     -0.036231      0.054633
      1.82300      2.78165      9.43350         0.013567     -0.000000     -0.008721
      5.69754      8.34495      1.64557        -0.014327     -0.000000      0.010837
      5.69754      4.63608      1.64557        -0.014633     -0.001037      0.011266
      5.69754      0.92722      1.64557        -0.014633      0.001037      0.011266
     -0.40484     10.19938      3.96339         0.004423      0.000924     -0.037698
     -0.40484      6.49052      3.96339         0.004423     -0.000924     -0.037698
     -0.40484      2.78165      3.96339         0.004730     -0.000000     -0.038765
      7.92538      8.34495      7.11568        -0.004135      0.000000      0.038563
      7.92538      4.63608      7.11568        -0.005594      0.000075      0.040203
      7.92538      0.92722      7.11568        -0.005594     -0.000075      0.040203
      2.69721      8.34495      7.45703         0.051452      0.000000     -0.249780
      2.70277      4.63608      7.43782        -0.002064      0.003606     -0.002857
      2.70277      0.92722      7.43782        -0.002064     -0.003606     -0.002857
      4.81778     10.19938      3.64125         0.008131     -0.004729     -0.000989
      4.81778      6.49052      3.64125         0.008131      0.004729     -0.000989
      4.81778      2.78165      3.64125         0.009732      0.000000     -0.001389
      0.69790      8.34495      2.12606         0.012965      0.000000      0.034046
      0.69790      4.63608      2.12606         0.009154      0.000957      0.035780
      0.69790      0.92722      2.12606         0.009154     -0.000957      0.035780
      6.82264     10.19938      8.95301        -0.012880      0.002266     -0.038665
      6.82264      6.49052      8.95301        -0.012880     -0.002266     -0.038665
      6.82264      2.78165      8.95301        -0.011235      0.000000     -0.037627
 -----------------------------------------------------------------------------------
    total drift:                               -0.000040      0.000000      0.000376
```

## Frequencies at the wave vectors that the supercell holds, in THz

(−0.333, 0.000, 0.000): 1.47 1.85 1.92 1.99 2.10 2.25 2.33 2.43 2.43 2.59 2.74 2.75 2.75 2.85 3.07 3.09 3.18 3.24 3.37 3.43 3.47 3.52 3.65 3.65 3.76 3.78 3.97 4.00 4.14 4.19 4.33 4.35 4.45 4.48 4.51 4.60 4.61 4.79 4.91 4.99 5.06 5.15 5.21 5.22 5.26 5.28 5.61 5.69
